# Carrier masses: RbXeF3, polymorph S5

The nominal charges in RbXeF3 are Rb +1, Xe +2 and F -1.

Band edges (VASP, r²SCAN without spin–orbit coupling; interpolated by BoltzTraP2)
| State | Share that it stands for at 300 K | k-points | Valence top (eV) | Conduction bottom (eV) | Gap (eV) | Fit's miss at held-out points (meV) |
| --- | --- | --- | --- | --- | --- | --- |
| S5 | 1.00 | 202 | −0.758 | 0.942 | 1.700 | 3.9 |

Effective masses at 300 K and a net doping of 10¹⁷ per cm³, in mₑ (BoltzTraP2; the conductivity mass is the harmonic mean of three perpendicular axes; k and [u v w], a lattice direction within 8°, refer to the cell that was run, which may be oblique and unlike the conventional one, and directions in round brackets are Cartesian in its frame; ± is the largest change with a tenth of the k-points left out)
| State | Carriers | Edge's character in the run that relaxed the cell | Edge at k | Valleys there, with spin | Band's width (eV) | Conductivity mass | Lightest | Heaviest | Density-of-states mass |
| --- | --- | --- | --- | --- | --- | --- | --- | --- | --- |
| S5 | holes | F p 91% | (0.5, 0, 0.5) | 4 | 0.21 | 4.06 ± 0.12 | 2.4 along [0 1 0] | over 30 along [0 0 1] | 13 |
| S5 | electrons | Xe p 48%, F p 41% | (0, 0, 0.5) | 2 | 0.68 | 3.25 ± 0.16 | 1.9 along [1 0 0] | over 30 along [0 0 1] | 3.6 |

The undoped crystal, with the gap for atoms at rest widened by 3.96 eV, as the dielectric-dependent hybrid of r²SCAN widens it
| State | T (K) | Gap (eV) | N_c (per cm³) | N_v (per cm³) | Carriers of each kind (per cm³) |
| --- | --- | --- | --- | --- | --- |
| S5 | 300 | 5.66 | 1.7×10²⁰ | 1.1×10²¹ | 1.4×10⁻²⁷ |
| S5 | 600 | 5.66 | 3.6×10²⁰ | 3.3×10²¹ | 0.0019 |
| S5 | 900 | 5.66 | 5.6×10²⁰ | 6.0×10²¹ | 2.7×10⁵ |

No mobility from the Boltzmann equation
For holes: The holes' conductivity mass is over 3 electron masses, so they would go only about an atomic spacing between collisions, and band transport doesn't describe them.
For electrons: The electrons' conductivity mass is over 3 electron masses, so they would go only about an atomic spacing between collisions, and band transport doesn't describe them.

Wall time and hardware
VASP, r²SCAN, the density and the bands at 202 k-points, with their fit; 20 atoms; 824 s on 60 CPUs (Intel Xeon)
BoltzTraP2, four fits of the bands with their transport sums; 20 atoms; 20 s on 4 CPUs (AMD EPYC)
BoltzTraP2, one fit with the sums for the Hall factor; 20 atoms; 19 s on 16 CPUs (AMD EPYC)
